# A search for the easiest hydrolysis for S1: Er3Al4O4F13

Its self-consistent runs, the preliminary ones and those for corrections included. Energies and band edges depend on the cutoff and k-points, and different programs and functionals share no zero
| Program | Functional | Cutoff (eV) | Cell | Å³/atom | k-points | Energy (eV) | Pressure (GPa) | Largest force (eV/Å) |
| --- | --- | --- | --- | --- | --- | --- | --- | --- |
| VASP | r2scan+rvv10 (spin) | 500 | Al2F6 | 10.828 | 13 | −61.48663 |  | 0.0070 |
| VASP | r2scan+rvv10 | 600 | Al2F6 | 10.349 | 10 | −61.48807 | 0.080 | 0.0012 |
| VASP | r2scan+rvv10 | 600 | Al2F6 | 10.349 | 40 | −61.48835 | 0.126 | 0.0000 |
| VASP | r2scan+rvv10 (spin) | 500 | Al4O6 | 8.514 | 13 | −95.09788 |  | 0.0292 |
| VASP | r2scan+rvv10 | 600 | Al4O6 | 8.441 | 10 | −95.10422 | 0.030 | 0.0027 |
| VASP | r2scan+rvv10 | 600 | Al4O6 | 8.441 | 32 | −95.10554 | 0.064 | 0.0028 |
| VASP | r2scan+rvv10 | 600 | O1H2 | 650.000 | 1 | −15.06425 | −0.002 | 0.0013 |
| VASP | r2scan+rvv10 | 600 | O1H2 | 650.000 | 1 | −15.06427 | −0.002 | 0.0012 |
| VASP | r2scan+rvv10 | 600 | F1H1 | 975.000 | 1 | −9.02222 | 0.001 | 0.0003 |
| VASP | r2scan+rvv10 | 600 | F1H1 | 975.000 | 1 | −9.02222 | 0.001 | 0.0004 |
| VASP | r2scan+rvv10 (spin) | 500 | Al4H4O8 | 7.366 | 18 | −127.34378 |  | 0.1773 |
| VASP | r2scan+rvv10 | 600 | Al4H4O8 | 7.278 | 12 | −127.36646 | 0.028 | 0.0210 |
| VASP | r2scan+rvv10 | 600 | Al4H4O8 | 7.278 | 42 | −127.36752 | 0.033 | 0.0212 |
